# The study of a defect for F1-1: SmMgScInF11

Its self-consistent runs, the preliminary ones and those for corrections included. Energies and band edges depend on the cutoff and k-points, and different programs and functionals share no zero. A gap that is reported also takes in k-points off these meshes
| Program | Functional | Cutoff (eV) | Cell | Å³/atom | k-points | Energy (eV) | Band edges on its mesh (eV) | Pressure (GPa) | Largest force (eV/Å) |
| --- | --- | --- | --- | --- | --- | --- | --- | --- | --- |
| VASP | r2scan (4f in the core) | 600 | Sm4Mg4Sc4In4F44 | 12.884 | 6 | −646.81914 |  | 0.994 | 0.0237 |
| VASP | r2scan (4f in the core) | 600 | Sm4Mg4Sc4In4F44 | 12.884 | 21 | −646.82124 |  | 1.006 | 0.0239 |
| VASP | r2scan (4f in the core) | 600 | Sm4Mg4Sc4In4F44 | 12.884 | 21 | −646.82125 |  | 1.020 | 0.0271 |
| Our DFT code | hse06 (4f in the core) | 500 | Sm4Mg4Sc4In4F44 | 12.884 | 4 | −90070.62493 | 1.6032 9.6421 |  |  |
| VASP | r2scan (4f in the core) | 600 | Sm4Mg4Sc4In4F44 | 12.884 | 12 | −646.82093 |  | 1.006 | 0.0237 |
| VASP | r2scan (4f in the core) | 420 | Sm4Mg4Sc4In4F44 | 12.884 | 12 | −636.63069 |  | −4.392 | 0.1586 |
| VASP | r2scan+rvv10 (4f in the core) | 420 | Sm4Mg4Sc4In4F44 | 12.884 | 12 | −621.59685 |  | −5.460 | 0.1654 |
| VASP | hse06 (4f in the core) | 420 | Sm4Mg4Sc4In4F44 | 12.884 | 2 | −432.47372 |  |  |  |
| Our DFT code | hse06 (4f in the core) | 500 | Sm4Mg4Sc4In4F44 | 12.884 | 2 | −90070.61287 | 1.5973 9.6434 |  |  |
| Our DFT code | pbesol (4f in the core) | 500 | Sm4Mg4Sc4In4F44 | 12.884 | 6 | −101824.52660 | 3.0819 8.5387 | 0.754 | 0.2212 |
| Our DFT code | pbesol (4f in the core) | 500 | Sm4Mg4Sc4In4F44 | 12.884 | 21 | −101824.52665 | 3.0822 8.5387 | 0.754 | 0.2212 |
| Our DFT code | pbesol (4f in the core) | 500 | Sm4Mg4Sc4In4F44 | 12.884 | 21 | −101824.52665 | 3.0822 8.5387 |  |  |
| Our DFT code | pbesol (4f in the core) | 500 | Sm4Mg4Sc4In4F44 | 12.884 | 8 | −101824.52660 | 3.0819 8.5387 |  |  |
| VASP | r2scan+rvv10 | 420 | In1 | 26.256 | 183 | −22.21633 |  | −0.761 | 0.0000 |
| VASP | r2scan+rvv10 | 420 | Mg2 | 22.578 | 105 | −8.04282 |  | −0.419 | 0.0000 |
| VASP | r2scan+rvv10 | 420 | Sc2 | 24.910 | 100 | −22.16573 |  | −0.393 | 0.0000 |
| VASP | r2scan+rvv10 (4f in the core) | 420 | Sm3 | 33.964 | 72 | −88.46931 |  | −0.600 | 0.0007 |
| VASP | r2scan+rvv10 (spin) | 500 | Mg2F4 | 10.788 | 20 | −42.61829 |  |  | 0.0567 |
| VASP | r2scan+rvv10 | 600 | Mg2F4 | 10.663 | 16 | −42.62235 |  | −0.072 | 0.0026 |
| VASP | r2scan+rvv10 | 600 | Mg2F4 | 10.663 | 63 | −42.62247 |  | −0.071 | 0.0030 |
| VASP | r2scan+rvv10 (spin, 4f in the core) | 500 | Sm4F12 | 12.897 | 10 | −224.14720 |  |  | 0.0607 |
| VASP | r2scan+rvv10 (4f in the core) | 600 | Sm4F12 | 12.685 | 9 | −224.14109 |  | 0.087 | 0.0051 |
| VASP | r2scan+rvv10 (4f in the core) | 600 | Sm4F12 | 12.685 | 24 | −224.14119 |  | 0.059 | 0.0050 |
| VASP | r2scan+rvv10 (spin) | 500 | Sc1F6In1 | 15.973 | 10 | −81.02735 |  |  | 0.0714 |
| VASP | r2scan+rvv10 | 600 | Sc1F6In1 | 13.878 | 6 | −81.07541 |  | 0.000 | 0.0016 |
| VASP | r2scan+rvv10 | 600 | Sc1F6In1 | 13.975 | 6 | −81.07574 |  | 0.011 | 0.0020 |
| VASP | r2scan+rvv10 | 600 | Sc1F6In1 | 13.975 | 36 | −81.07621 |  | −0.031 | 0.0010 |
| VASP | r2scan+rvv10 (spin) | 500 | In4F12 | 11.541 | 10 | −167.97081 |  |  | 0.0857 |
| VASP | r2scan+rvv10 | 600 | In4F12 | 11.228 | 10 | −167.97014 |  | −0.034 | 0.0046 |
| VASP | r2scan+rvv10 | 600 | In4F12 | 11.228 | 30 | −167.97254 |  | −0.008 | 0.0065 |
| VASP | r2scan+rvv10 (spin) | 500 | Sc2F6 | 16.344 | 10 | −78.19712 |  |  | 0.0043 |
| VASP | r2scan+rvv10 | 600 | Sc2F6 | 14.104 | 6 | −78.24207 |  | −0.110 | 0.0072 |
| VASP | r2scan+rvv10 | 600 | Sc2F6 | 14.142 | 6 | −78.24328 |  | −0.002 | 0.0001 |
| VASP | r2scan+rvv10 | 600 | Sc2F6 | 14.142 | 32 | −78.24263 |  | 0.025 | 0.0001 |
| VASP | r2scan+rvv10 (spin) | 500 | F6In4 | 18.150 | 13 | −128.35818 |  |  | 0.2656 |
| VASP | r2scan+rvv10 | 600 | F6In4 | 17.528 | 9 | −128.39790 |  | 0.016 | 0.0175 |
| VASP | r2scan+rvv10 | 600 | F6In4 | 17.528 | 40 | −128.39671 |  | −0.049 | 0.0239 |
| VASP | r2scan+rvv10 (spin) | 500 | Mg2F4 | 10.794 | 15 | −42.63151 |  |  | 0.0286 |
| VASP | r2scan+rvv10 | 600 | Mg2F4 | 10.663 | 12 | −42.62252 |  | −0.068 | 0.0003 |
| VASP | r2scan+rvv10 | 600 | Mg2F4 | 10.663 | 42 | −42.62253 |  | −0.066 | 0.0005 |
| VASP | r2scan+rvv10 (spin) | 500 | Mg1In2F8 | 12.487 | 16 | −105.08920 |  |  | 0.0638 |
| VASP | r2scan+rvv10 | 600 | Mg1In2F8 | 12.106 | 12 | −105.10008 |  | 0.042 | 0.0068 |
| VASP | r2scan+rvv10 | 600 | Mg1In2F8 | 12.106 | 54 | −105.10039 |  | −0.087 | 0.0076 |

Its other runs
| Program | Run | Functional | Cutoff or basis | Atoms | k-mesh | Charge | Energy (eV) | Levels round the gap (eV) |
| --- | --- | --- | --- | --- | --- | --- | --- | --- |
| VASP | supercell | pbesol | 300 eV | 120 | one point |  | −723.84132 | −1.183 −1.169 4.244 4.761 |
| VASP | supercell | pbesol | 300 eV | 121 | one point | -1 | −725.31895 | −0.773 −0.526 4.261 4.747 |
| VASP | supercell | pbesol | 300 eV | 121 | one point | -1 | −725.58094 | −1.017 −0.916 4.240 4.731 |
| VASP | supercell | pbesol | 300 eV | 121 | one point | +1 | −724.05614 | −1.004 −0.990 −0.134 4.208 |
| VASP | supercell | pbesol | 300 eV | 121 | one point | +1 | −723.89112 | −1.104 −1.051 −0.859 4.245 |
| VASP | supercell | pbesol | 300 eV | 121 | one point | +1 | −723.85154 | −1.112 −1.081 −0.290 4.218 |
| VASP | supercell | pbesol | 300 eV | 121 | one point | +1 | −724.10016 | −1.086 −1.052 −0.026 4.119 |
| VASP | supercell | pbesol | 300 eV | 121 | one point | +1 | −724.11957 | −1.079 −1.054 −0.209 4.264 |
| VASP | supercell | pbesol | 300 eV | 121 | one point |  | −724.73687 | −1.099 −1.085 4.330 4.826; −1.098 −1.082 −0.589 4.331 |
| VASP | supercell | pbesol | 300 eV | 121 | one point |  | −725.02769 | −1.105 −1.078 4.277 4.765; −1.102 −1.058 0.121 4.285 |
| VASP | supercell | r2scan+rvv10 | 420 eV | 120 | one point |  | −1243.21959 | −1.625 −1.614 4.874 5.390 |
| VASP | supercell | r2scan+rvv10 | 420 eV | 121 | one point | -1 | −1246.24695 | −1.444 −1.337 4.859 5.317 |
| VASP | supercell | r2scan+rvv10 | 420 eV | 121 | one point | +1 | −1244.19362 | −1.524 −1.498 −0.222 4.890 |
| VASP | supercell | r2scan+rvv10 | 420 eV | 121 | one point |  | −1245.54748 | −1.562 −1.545 4.881 5.379; −1.564 −1.524 0.494 4.892 |
| VASP | supercell | pbesol | 300 eV | 120 | one point |  | −723.83153 | −1.155 −1.143 4.260 4.776 |

Further known sources of error: the PAW files or their frozen cores.
